# Thermal expansion and heat capacity: PoGeO3, polymorph S4

The nominal charges in PoGeO3 are Po +2, Ge +4 and O -2.

Thermal expansion and heat capacity of polymorph S4, from harmonic phonons in PET-MAD
| At 300 K | Value | Error bar | The bar covers |
| --- | --- | --- | --- |
| Volume expansion, first order (10⁻⁶/K) | 27.0 | ±0.1 | the two theories; the potential against DFT |
| Volume expansion, quasi-harmonic over volume (10⁻⁶/K) | 27.0 | ±0.4 | the two theories; the fit's range; the potential against DFT |
| Grüneisen parameter, αBV/Cv | 0.59 | ±0.02 | the two theories; the potential against DFT |
| Cp (J/(K mol of atoms)) | 19.52 | ±0.01 | the expansion's bar |
| Vibrational entropy (J/(K mol of atoms)) | 25.61 | ±0.38 | the potential against DFT |
| Static bulk modulus (GPa) | 42.4 | ±1.3 | the potential against DFT |
| Bulk modulus, quasi-harmonic over volume (GPa) | 40.5 | ±1.5 | the fit's range; the potential against DFT |
| Cp (J/(g K)) | 0.296 | ±0.001 | the expansion's bar |
| Debye temperature of the hot limit, from the mean square frequency (K) | 791 | not calculated | nothing |

Linear expansion of S4 at 300 K, to first order (10⁻⁶/K)
| Run | Along a | Along b | Along c | Least principal value | Middle | Greatest |
| --- | --- | --- | --- | --- | --- | --- |
| Main | 26.1 | −0.3 | 1.7 | −1.9 | 2.1 | 26.8 |

Against temperature
| T (K) | Volume expansion, first order (10⁻⁶/K) | Volume expansion, quasi-harmonic over volume (10⁻⁶/K) | Cp, first order (J/(g K)) | Bulk modulus, quasi-harmonic over volume (GPa) |
| --- | --- | --- | --- | --- |
| 100 | 18.5 | 18.3 | 0.160 | 41.6 |
| 200 | 24.1 | 24.0 | 0.247 | 41.1 |
| 300 | 27.0 | 27.0 | 0.296 | 40.5 |
| 400 | 28.6 | 28.7 | 0.325 | 39.9 |
| 600 | 30.1 | 30.4 | 0.354 | 38.8 |
| 900 | 30.8 | 31.4 | 0.371 | 37.2 |

Sources of the error bar on the first-order volume expansion of S4, added in quadrature
| Source | Arithmetic | Change (10⁻⁶/K) |
| --- | --- | --- |
| the two theories | 27.01 − 27.04 | −0.03 |
| the potential against DFT | 27.04 × (0.97²/0.94 − 1) | 0.03 |

Limits and warnings
No bar covers anharmonicity beyond the quasi-harmonic level or the functional's error. The test against DFT enters only as overall ratios of the forces in a fixed cell, and strains nothing, so the potential's error can be far over these bars, most of all in the bulk modulus.
A repeat of S4 in a supercell of 150 atoms had 0.40% of its interpolated modes imaginary beyond 0.3i THz, so it gives no value, and the results are sensitive to those settings.
For these phonons DFT's structure of S4 was relaxed afresh in PET-MAD, which changed it by −0.7% in volume and up to 0.30 Å in an atom's place. The phonons are those of the result, which can differ from the search's structure too.
With the force constants interpolated between the supercell's own wave vectors, S4 has imaginary modes down to 0.22i THz, which are left out of any sum that meets them. At q = (−1/30, −1/15, 4/15) in the conventional cell's reciprocal axes, interpolation gives 0.22i THz, and a supercell that holds that wave vector gives 0.39 THz. So that mode is an artefact of the interpolation.
No separate long-range electric term is added to the phonons, so the splitting of longitudinal from transverse optical modes is missing at Γ and rough near it.
Values above room temperature assume that the phase survives. The electrons' heat capacity is left out.

Potential
The potential here is PET-MAD (pet-mad-s v1.6.0), an open one that learned r²SCAN and covers these elements. It has no spin–orbit coupling, and no bar covers that. Po is given a mass of 208.98, and the heat and damage of radioactive decay are left out.

Wall time and hardware
The relaxation and the phonons at rest, under strain and at each volume, with their tests, in PET-MAD, for S4 (30 atoms in the cell): 2,050 s on 60 CPU cores, of which the potential used 12.
